# Charges and bonding: Fr3Pd5, polymorph S33

Calculated with VASP (r²SCAN+rVV10 and r²SCAN).

Fr3Pd5 is treated as an alloy, with no charges.

Charges and bonding of Fr3Pd5 in polymorph S33
Structure: S33 (P1), 16 atoms
Method: Bader basins of the density in r²SCAN with rVV10, by critic2

Bader charges (e) and basin volumes (Å³), as each element's mean (± is the change with lighter settings, and at least 0.01)
Fr: +0.58 ± 0.01, volume 55.9
Pd: -0.35 ± 0.01, volume 22.9

Hirshfeld charges (e), as each element's mean
Fr +0.11, Pd -0.07

Least density on the line between neighbours (e/Å³), as a mean, with their mean distance and the ELF there
Pd–Pd: 0.36 at 2.65 Å, ELF 0.21
Fr–Pd: 0.11 at 3.51 Å, ELF 0.09
Fr–Fr: 0.02 at 4.42 Å, ELF 0.02

Range of the smooth density's electrostatic energy at the nuclei, among each element's sites (eV; not core levels: no exchange, correlation or one-centre terms)
Fr 0.02, Pd 0.04

Wall time and hardware
Rough PBE steps, only to start the orbitals (for the charges), in VASP at 600 eV, 16 atoms of S33 (P1), 43 k-points, 132 bands: 323 s on 16 CPU cores (AMD EPYC)
r²SCAN+rVV10, self-consistent (for the charges), in VASP at 600 eV, 16 atoms of S33 (P1), 43 k-points, 132 bands: 554 s on 16 CPU cores (AMD EPYC)
r²SCAN+rVV10, ELF of converged orbitals (for the charges), in VASP at 600 eV, 16 atoms of S33 (P1), 43 k-points, 132 bands: 13 s on 16 CPU cores (AMD EPYC)
Rough PBE steps, only to start the orbitals (for the charges' error bars), in VASP at 500 eV, 16 atoms of S33 (P1), 16 k-points, 132 bands: 118 s on 16 CPU cores (AMD EPYC)
r²SCAN, self-consistent (for the charges' error bars), in VASP at 500 eV, 16 atoms of S33 (P1), 16 k-points, 132 bands: 207 s on 16 CPU cores (AMD EPYC)
Bader basins in critic2, 16 atoms of S33 (P1), grid 80×180×144: 4.4 s with 16 CPU threads (AMD EPYC)
Hirshfeld charges in critic2, 16 atoms of S33 (P1), grid 80×180×144: 13.2 s with 16 CPU threads (AMD EPYC)
